# More states and competing phases in DFT: Zr5Po4F12

DFT here is VASP in r²SCAN+rVV10.

S20, as DFT relaxed it:
P1; a 7.722, b 8.552, c 14.426, α 86.0, β 82.3, γ 63.2
Zr 0.712 0.378 0.243
Zr 0.514 0.499 0.728
Zr 0.805 0.959 0.737
Zr 0.750 0.235 0.488
Zr 0.572 0.290 0.994
Zr 0.222 0.378 0.242
Zr 0.053 0.498 0.729
Zr 0.298 0.960 0.736
Zr 0.202 0.238 0.488
Zr 0.073 0.289 0.996
Po 0.480 0.005 0.924
Po 0.121 0.095 0.176
Po 0.392 0.594 0.125
Po 0.851 0.528 0.392
Po 0.995 0.979 0.919
Po 0.623 0.095 0.172
Po 0.885 0.594 0.129
Po 0.345 0.537 0.387
F 0.518 0.430 0.865
F 0.071 0.946 0.686
F 0.774 0.166 0.355
F 0.796 0.047 0.591
F 0.716 0.226 0.736
F 0.440 0.729 0.648
F 0.936 0.729 0.649
F 0.779 0.388 0.976
F 0.058 0.091 0.449
F 0.153 0.421 0.592
F 0.851 0.727 0.810
F 0.119 0.226 0.737
F 0.051 0.428 0.866
F 0.784 0.502 0.722
F 0.310 0.167 0.355
F 0.292 0.049 0.591
F 0.207 0.639 0.756
F 0.558 0.968 0.694
F 0.929 0.286 0.574
F 0.270 0.395 0.990
F 0.504 0.175 0.498
F 0.361 0.345 0.727
F 0.448 0.727 0.808
F 0.561 0.420 0.590
Zr has 7 or 8 Po/F at 2.01–3.26 Å (uncounted ones from 3.11).

The relaxation of S20 on the coarser k-mesh, printed by the script:
step   energy/eV  volume/Å³  force/(eV/Å)  pressure/GPa  cycles
   1  -907.48273    852.952        1.4601        -0.209      12
   2  -907.44989    867.679        1.2926        -1.008      12
   3  -907.69848    847.513        0.9181        -0.122      13
   4  -907.73056    848.832        0.9579        -0.269      12
   5  -907.48146    831.101         1.178         0.901      13
   6  -907.74091    849.695        0.7316        -0.298      12
   7  -907.78181    853.499         0.397        -0.581      12
   8  -907.79238     845.26         0.973        -0.047      14
   9  -907.70299    843.273        0.7695         0.187      13
  10  -907.84445    845.008        0.5485         0.094      13
  11  -907.74196    842.791        1.1078         0.183      12
  12  -907.84706     848.51         0.386        -0.374      12
  13  -907.81257    846.182        0.7299        -0.191      11
  14  -907.84314    845.105        0.4619        -0.054      13
  15  -907.77323    838.732        0.7692          0.54      12
  16  -907.83187    846.769        0.5286         -0.01      12
  17   -907.8043    845.676        0.7778        -0.075      11
  18  -907.87711    846.097        0.4334        -0.141      11
  19  -907.90618    844.769        0.4694        -0.059      11
  20  -907.87164    844.425        0.5701         0.148      11
  21  -907.88858    844.912        0.3554         0.011      11
  22  -907.91667    845.853        0.4503         -0.14      12
  23  -907.93404    842.443        0.2644         0.145      11
  24  -907.90503    846.499        0.3221        -0.074      11
  25  -907.93414    844.811        0.2548         -0.06      11
  26  -907.93477    846.169        0.3278        -0.106      12
  27  -907.92972    843.295        0.2369         0.016      11
  28  -907.93986    843.921        0.3212         0.119      12
  29  -907.95265      844.2        0.1867        -0.052      12
  30  -907.95761    844.609        0.1045        -0.008      13
  31  -907.96039    844.691         0.105         0.005      13
  32  -907.96214    844.717        0.0715        -0.008      13
  33  -907.96273    844.392        0.0569         0.016      12
  34  -907.96309    844.982        0.0555        -0.053      14
  35  -907.96388    844.555        0.0121        -0.021      14
  36   -908.0679    844.555        0.1805        -0.066      11
  37  -907.97279    827.756        0.5333         1.048      13
  38  -907.99117    841.745        0.6064         0.094      11
  39  -907.99359    847.274        0.6649        -0.399      12
  40  -908.03515    844.888        0.4449        -0.057      11
  41  -908.02256    840.207        0.5031          0.18      11
  42  -908.02723    840.825        0.4855         0.099      11
  43  -908.06519    843.323        0.2878        -0.068      12
  44  -908.03913    844.861        0.4442        -0.042      12
  45  -907.96481    840.012        0.7119         0.233      11
  46  -907.96513    838.123        0.7704         0.145      12
  47   -908.0177    845.398        0.4286        -0.031      12
  48  -908.04936    842.633        0.2761         0.038      11
  49  -908.00431    842.949         0.507        -0.061      12
  50  -908.01136    841.404        0.4121         0.188      11
  51  -908.06048    842.617         0.309         0.058      12
  52   -908.0246    842.173        0.4502         0.026      11
  53  -908.05111     844.25        0.3918        -0.018      11
  54  -908.06102    842.403        0.3551         0.004      12
  55  -908.04581    840.746        0.4448         0.261      12
  56  -908.06351    845.398        0.2038        -0.234      12
  57  -908.07013    841.331        0.1802         0.169      11
  58  -908.07495    842.834        0.1465         0.057      11
  59  -908.07771    844.652        0.1897        -0.167      13
  60  -908.08242    842.993        0.0723         0.001      12
  61   -908.0829    841.835        0.0686         0.084      12
  62  -908.08451    843.446         0.054        -0.041      13
  63  -908.08435    842.787        0.0559        -0.013      13
  64  -908.08515    842.877        0.0548         0.003      14
  65  -908.08541    842.577        0.0376          0.02      14

VASP's OSZICAR for S20, on the final 4×3×2 k-mesh:
       N       E                     dE             d eps       ncg     rms          rms(c)
DAV:   1    -0.908760482149E+03   -0.90876E+03   -0.17118E+01 10790   0.172E+01    0.439E+00
DAV:   2    -0.908098722192E+03    0.66176E+00   -0.17341E+00 12560   0.110E+01    0.182E+00
DAV:   3    -0.908086810240E+03    0.11912E-01   -0.45635E-01 13410   0.302E+00    0.934E-01
DAV:   4    -0.908084392037E+03    0.24182E-02   -0.47732E-02 12650   0.124E+00    0.433E-01
DAV:   5    -0.908085167271E+03   -0.77523E-03   -0.12848E-02 12790   0.621E-01    0.139E-01
DAV:   6    -0.908085358841E+03   -0.19157E-03   -0.23166E-03 13220   0.278E-01    0.790E-02
DAV:   7    -0.908085381635E+03   -0.22794E-04   -0.67761E-04 12040   0.121E-01    0.216E-02
DAV:   8    -0.908085385657E+03   -0.40220E-05   -0.75747E-05  7750   0.563E-02
   1 F= -.90808539E+03 E0= -.90808539E+03  d E =-.641745E-26

S22, as DFT relaxed it:
P1; a 7.712, b 8.028, c 14.678, α 103.8, β 93.4, γ 107.3
Zr 0.723 0.789 0.746
Zr 0.987 0.515 0.260
Zr 0.652 0.047 0.303
Zr 0.716 0.784 0.500
Zr 0.581 0.008 0.010
Zr 0.234 0.792 0.748
Zr 0.440 0.490 0.237
Zr 0.172 0.064 0.295
Zr 0.187 0.794 0.502
Zr 0.075 0.007 0.004
Po 0.923 0.334 0.049
Po 0.082 0.100 0.814
Po 0.448 0.641 0.866
Po 0.389 0.553 0.595
Po 0.427 0.334 0.038
Po 0.587 0.102 0.822
Po 0.944 0.639 0.862
Po 0.891 0.551 0.591
F 0.608 0.046 0.160
F 0.897 0.019 0.261
F 0.739 0.937 0.633
F 0.762 0.951 0.408
F 0.584 0.759 0.247
F 0.588 0.180 0.415
F 0.157 0.244 0.403
F 0.804 0.912 0.033
F 0.998 0.936 0.538
F 0.554 0.582 0.383
F 0.429 0.251 0.275
F 0.245 0.601 0.206
F 0.129 0.013 0.148
F 0.159 0.327 0.249
F 0.286 0.944 0.635
F 0.212 0.958 0.411
F 0.717 0.502 0.231
F 0.372 0.938 0.269
F 0.916 0.674 0.400
F 0.303 0.916 0.021
F 0.474 0.865 0.489
F 0.026 0.771 0.249
F 0.835 0.308 0.313
F 0.198 0.603 0.377
Zr has 7 or 8 Po/F at 1.91–3.26 Å (uncounted ones from 2.39).

The relaxation of S22 on the coarser k-mesh, printed by the script:
step   energy/eV  volume/Å³  force/(eV/Å)  pressure/GPa  cycles
   1  -907.61713    848.628        1.4577         -0.32      12
   2  -907.57304    831.747        1.2698         0.304      11
   3  -907.73378    852.733        0.6888        -0.525      12
   4  -907.80056    843.653        1.0516        -0.425      11
   5  -907.80825    828.793        0.6376         0.119      12
   6  -907.77101    841.532        0.9699        -0.309      12
   7  -907.71141    840.475        0.9498        -0.139      12
   8  -907.86489    833.193         0.823             0      11
   9  -907.87171    832.383        0.5466         0.192      11
  10  -907.78875    834.132        1.0834         0.123      12
  11  -907.88146    830.349        0.6077         0.188      12
  12   -907.8454    841.088         0.516        -0.288      12
  13  -907.90638    829.526        0.5305          0.16      12
  14   -907.8861    842.036        0.5768        -0.317      12
  15   -907.7865    829.521        1.0015         0.318      12
  16   -907.8556    837.619        0.5895        -0.139      12
  17  -907.95845    834.827        0.3193        -0.049      12
  18   -907.9343    836.264        0.3805        -0.052      13
  19  -907.91754    833.142        0.4703         0.061      11
  20  -907.95006    832.186        0.3106         0.151      11
  21  -907.95792    833.578         0.503        -0.084      12
  22   -907.9577    833.601        0.4356         0.207      11
  23  -907.95495    835.172        0.3133        -0.065      12
  24  -907.94577    833.443        0.4871         0.141      11
  25  -907.97323    834.143        0.2114         0.043      11
  26  -907.95862    833.823        0.3992         0.092      11
  27   -907.9883    834.839        0.1825        -0.063      11
  28  -907.97866    832.728        0.2423         0.166      12
  29  -907.99532    834.338         0.099        -0.005      12
  30  -907.99255    835.027        0.1569         0.048      13
  31  -907.99686    833.419        0.0744         0.056      12
  32  -907.99676    834.629        0.0948        -0.012      13
  33  -907.99902    834.268        0.0361         0.038      13

VASP's OSZICAR for S22, on the final 3×3×2 k-mesh:
       N       E                     dE             d eps       ncg     rms          rms(c)
DAV:   1    -0.908889550289E+03   -0.90889E+03   -0.17479E+01  7704   0.170E+01    0.470E+00
DAV:   2    -0.908115201624E+03    0.77435E+00   -0.19308E+00  8696   0.120E+01    0.184E+00
DAV:   3    -0.908112072305E+03    0.31293E-02   -0.53463E-01  9552   0.319E+00    0.100E+00
DAV:   4    -0.908108631156E+03    0.34411E-02   -0.53470E-02  9008   0.131E+00    0.465E-01
DAV:   5    -0.908109150191E+03   -0.51903E-03   -0.15493E-02  9432   0.662E-01    0.142E-01
DAV:   6    -0.908109310749E+03   -0.16056E-03   -0.25793E-03  9608   0.296E-01    0.859E-02
DAV:   7    -0.908109327279E+03   -0.16529E-04   -0.75085E-04  8792   0.129E-01    0.235E-02
DAV:   8    -0.908109325612E+03    0.16665E-05   -0.96687E-05  5576   0.550E-02
   1 F= -.90810933E+03 E0= -.90810933E+03  d E =-.522415E-28

S24, as DFT relaxed it:
P1; a 7.776, b 8.414, c 14.504, α 89.2, β 81.7, γ 62.8
Zr 0.136 0.974 0.228
Zr 0.122 0.822 0.713
Zr 0.806 0.388 0.730
Zr 0.015 0.088 0.476
Zr 0.397 0.074 0.985
Zr 0.644 0.970 0.226
Zr 0.567 0.861 0.717
Zr 0.330 0.345 0.730
Zr 0.518 0.083 0.472
Zr 0.914 0.066 0.976
Po 0.533 0.368 0.913
Po 0.765 0.256 0.167
Po 0.524 0.755 0.111
Po 0.936 0.804 0.370
Po 0.022 0.370 0.929
Po 0.262 0.262 0.174
Po 0.033 0.755 0.106
Po 0.432 0.805 0.380
F 0.702 0.627 0.803
F 0.553 0.416 0.689
F 0.713 0.189 0.482
F 0.213 0.193 0.476
F 0.340 0.866 0.630
F 0.240 0.592 0.634
F 0.705 0.613 0.642
F 0.221 0.956 0.961
F 0.898 0.279 0.586
F 0.965 0.113 0.729
F 0.984 0.914 0.853
F 0.023 0.920 0.580
F 0.180 0.598 0.798
F 0.536 0.944 0.854
F 0.511 0.185 0.347
F 0.392 0.260 0.587
F 0.632 0.916 0.576
F 0.300 0.108 0.736
F 0.055 0.414 0.694
F 0.694 0.985 0.989
F 0.996 0.184 0.349
F 0.600 0.108 0.716
F 0.864 0.802 0.715
F 0.351 0.792 0.784
Zr has 7 to 9 Po/F at 1.99–3.32 Å (uncounted ones from 3.32).

The relaxation of S24 on the coarser k-mesh, printed by the script:
step   energy/eV  volume/Å³  force/(eV/Å)  pressure/GPa  cycles
   1  -907.31519    849.122        1.4349        -0.249      11
   2  -907.31523    835.063        1.5864         0.565      13
   3  -907.61753    834.761        0.8939          0.39      12
   4  -907.72653    836.586        0.6443         0.176      13
   5  -907.76629    835.098          0.58         0.058      11
   6  -907.76343    845.503        0.4608        -0.721      12
   7   -907.7526    839.599         0.639        -0.031      13
   8   -907.8386     836.54        0.6186         0.067      12
   9  -907.82705    841.645        0.6045        -0.101      12
  10  -907.82781    834.002        0.5641         0.251      12
  11  -907.87506    838.714        0.5757        -0.105      12
  12  -907.78906    846.783        0.8079          -0.7      12
  13  -907.86844    830.622        0.5917         0.387      11
  14  -907.87191    839.925        0.5782        -0.291      12
  15  -907.84858    833.692        0.8848         0.246      11
  16     -907.93    836.115        0.3814        -0.044      12
  17   -907.8837    834.279        0.4859         0.029      11
  18  -907.86296    833.996        0.6484         0.044      11
  19  -907.93307    835.922        0.3078        -0.023      11
  20  -907.95668    832.894        0.3761         0.133      11
  21  -907.96021    836.221        0.2527        -0.128      12
  22  -907.97329    834.465        0.2405          0.04      11
  23  -907.96895    833.131        0.2447         0.131      11
  24  -907.98359    835.449         0.171        -0.101      11
  25  -907.98432    833.384        0.1604         0.114      11
  26  -907.99395    834.151        0.0806         0.031      13
  27  -907.99247    834.937        0.0908         -0.04      13
  28  -907.99649    834.464        0.0596         0.045      12
  29   -907.9961     835.15         0.095        -0.079      13
  30  -907.99872    834.684        0.0457        -0.047      14
  31  -908.00026    833.738        0.0516         0.017      13
  32  -908.00148    833.558        0.0225         0.039      13

VASP's OSZICAR for S24, on the final 4×3×2 k-mesh:
       N       E                     dE             d eps       ncg     rms          rms(c)
DAV:   1    -0.908785666712E+03   -0.90879E+03   -0.17441E+01 10696   0.165E+01    0.448E+00
DAV:   2    -0.908131333317E+03    0.65433E+00   -0.17870E+00 12488   0.112E+01    0.183E+00
DAV:   3    -0.908118690666E+03    0.12643E-01   -0.48647E-01 13152   0.306E+00    0.948E-01
DAV:   4    -0.908116469993E+03    0.22207E-02   -0.51699E-02 13384   0.133E+00    0.445E-01
DAV:   5    -0.908117147740E+03   -0.67775E-03   -0.14127E-02 12920   0.623E-01    0.142E-01
DAV:   6    -0.908117319527E+03   -0.17179E-03   -0.27306E-03 13416   0.289E-01    0.828E-02
DAV:   7    -0.908117344255E+03   -0.24728E-04   -0.77737E-04 12392   0.129E-01    0.236E-02
DAV:   8    -0.908117346251E+03   -0.19960E-05   -0.85162E-05  7624   0.551E-02
   1 F= -.90811735E+03 E0= -.90811735E+03  d E =-.288143E-54

S26, as DFT relaxed it:
P1; a 7.730, b 8.268, c 14.513, α 86.4, β 87.3, γ 65.8
Zr 0.937 0.957 0.759
Zr 0.110 0.838 0.273
Zr 0.808 0.365 0.270
Zr 0.913 0.071 0.518
Zr 0.627 0.035 0.009
Zr 0.440 0.956 0.757
Zr 0.583 0.828 0.270
Zr 0.263 0.375 0.265
Zr 0.415 0.068 0.512
Zr 0.123 0.042 0.004
Po 0.254 0.344 0.048
Po 0.068 0.238 0.818
Po 0.768 0.737 0.875
Po 0.290 0.789 0.604
Po 0.747 0.337 0.054
Po 0.568 0.233 0.821
Po 0.271 0.738 0.871
Po 0.787 0.791 0.613
F 0.768 0.596 0.196
F 0.097 0.231 0.237
F 0.118 0.177 0.511
F 0.618 0.176 0.509
F 0.006 0.901 0.413
F 0.997 0.467 0.330
F 0.634 0.595 0.349
F 0.924 0.926 0.020
F 0.837 0.262 0.408
F 0.876 0.090 0.268
F 0.856 0.803 0.290
F 0.407 0.740 0.210
F 0.143 0.627 0.192
F 0.662 0.908 0.142
F 0.367 0.168 0.637
F 0.332 0.254 0.401
F 0.290 0.923 0.336
F 0.535 0.373 0.267
F 0.241 0.599 0.346
F 0.415 0.930 0.026
F 0.861 0.170 0.642
F 0.456 0.104 0.254
F 0.120 0.955 0.146
F 0.580 0.911 0.407
Zr has 7 or 8 Po/F at 1.99–3.35 Å (uncounted ones from 3.22).

The relaxation of S26 on the coarser k-mesh, printed by the script:
step   energy/eV  volume/Å³  force/(eV/Å)  pressure/GPa  cycles
   1  -907.48632    856.174        1.4573        -0.286      10
   2   -907.3981    839.149        1.4981         0.566      13
   3  -907.70717    844.741         0.738        -0.021      12
   4  -907.75998    847.201        0.7554        -0.453      12
   5  -907.71313    852.658        1.0884        -0.535      12
   6  -907.76859    846.246         0.842        -0.406      12
   7  -907.82243     842.08        0.7035        -0.012      11
   8  -907.81403    844.583        0.8832         0.243      12
   9   -907.6965    841.081        1.1951         0.292      11
  10  -907.86413    845.967        0.8074         0.009      12
  11   -907.8068    843.763         0.632         0.189      12
  12  -907.87369    849.549        0.5187        -0.384      12
  13  -907.85922    839.298        0.6338         0.198      13
  14  -907.88492    849.378        0.4887        -0.232      12
  15  -907.84146    840.994        0.5871          0.39      12
  16  -907.92399     843.29        0.3849         0.053      13
  17  -907.86533    844.066        0.6354         0.071      12
  18  -907.88703    846.357        0.4485        -0.211      12
  19  -907.89022    843.798        0.5681         0.072      11
  20  -907.83689    847.057        0.6518        -0.053      12
  21  -907.90787     845.72         0.318        -0.036      13
  22   -907.8911    843.814        0.8713        -0.001      11
  23  -907.86833    844.276        0.6462         0.012      12
  24   -907.9313    848.307        0.3328        -0.159      13
  25  -907.93729    842.698         0.298         0.069      12
  26  -907.93701    842.197        0.3742         0.131      11
  27  -907.95638    846.855         0.254        -0.157      12
  28  -907.95378    843.949        0.2104         0.045      11
  29   -907.9548    844.122        0.2224         0.081      12
  30  -907.96534    841.737        0.1555         0.099      12
  31   -907.9675    845.944        0.2046        -0.066      12
  32  -907.97419    844.581         0.109         0.023      12
  33  -907.97508    844.098        0.0768         0.038      13
  34  -907.97508    844.098        0.0777         0.001      11
  35  -907.89207    861.084        0.3992        -0.855      15
  36  -907.93253    843.398        0.3595         0.106      14
  37  -907.93408    845.972        0.3951        -0.127      12
  38  -907.96104    842.221        0.2057         0.119      12
  39   -907.9608    845.612        0.2173        -0.057      12
  40  -907.95154     844.34        0.4097         0.013      12
  41  -907.94599    843.908        0.4036         0.033      12
  42  -907.96779    844.351        0.2144         0.022      12
  43  -907.95711    843.172        0.2629         0.098      12
  44  -907.97075    845.062        0.1331         -0.03      13
  45  -907.97025    844.408        0.1455        -0.001      13
  46  -907.96908    843.854        0.1698         0.088      13
  47  -907.96301    845.403        0.1842        -0.077      13
  48   -907.9747    843.671        0.0613         0.064      11
  49  -907.97371    845.441        0.0925         -0.03      13
  50  -907.97042    844.075         0.178         0.026      12
  51  -907.97465    844.285        0.0731         0.021      13
  52  -907.97314    844.708         0.103         0.052      13
  53  -907.97182    844.689        0.1214         0.023      13
  54  -907.97455    845.197        0.0956        -0.016      13
  55  -907.97482    844.766        0.0708         0.031      13
  56  -907.97691    844.335        0.0466         0.037      13
  57  -907.97654    845.085        0.0529         0.008      13
  58  -907.97705    845.007        0.0295        -0.022      14
  59  -908.08385    845.007        0.0806        -0.086      12
  60  -907.96441    828.956        0.6054         0.807      13
  61  -908.02325    838.445        0.4994         0.325      12
  62  -908.04194    840.093        0.4798         0.194      13
  63  -908.03734    845.308        0.4907        -0.089      12
  64  -908.07448    841.357        0.1665         0.126      11
  65  -908.06704    842.562        0.2907         0.046      13
  66  -908.02724     839.53          0.35         0.174      12
  67  -908.07408     843.55        0.1855        -0.056      12
  68  -908.03543    839.724        0.4511         0.301      12
  69   -908.0622    841.921        0.3893         0.062      12
  70  -907.97704    845.007        0.0294        -0.048      11
  71  -907.85377    828.941        0.6234         0.851      13
  72  -907.96809    842.305        0.1478         0.132      12
  73  -907.97523    845.063         0.092        -0.033      13
  74  -907.97528    843.364        0.0889         0.094      13
  75  -907.97382     842.87        0.1161         0.085      13
  76  -907.97547     843.49        0.0778         0.104      13
  77  -907.97475    844.148        0.0985          0.06      13
  78   -907.9757    844.925        0.0734        -0.003      14
  79  -907.97479    843.824        0.0882         0.055      13
  80  -907.97569    843.628        0.0623          0.06      13
  81  -907.97701    844.251        0.0369         0.051      14

VASP's OSZICAR for S26, on the final 4×3×2 k-mesh:
       N       E                     dE             d eps       ncg     rms          rms(c)
DAV:   1    -0.908761434644E+03   -0.90876E+03   -0.17277E+01 10940   0.171E+01    0.443E+00
DAV:   2    -0.908097893869E+03    0.66354E+00   -0.18095E+00 12550   0.114E+01    0.183E+00
DAV:   3    -0.908085572826E+03    0.12321E-01   -0.44730E-01 13300   0.333E+00    0.959E-01
DAV:   4    -0.908082733997E+03    0.28388E-02   -0.51343E-02 13060   0.124E+00    0.462E-01
DAV:   5    -0.908083857035E+03   -0.11230E-02   -0.14776E-02 12880   0.654E-01    0.150E-01
DAV:   6    -0.908084092262E+03   -0.23523E-03   -0.26076E-03 13760   0.273E-01    0.795E-02
DAV:   7    -0.908084120874E+03   -0.28612E-04   -0.70106E-04 12880   0.113E-01    0.219E-02
DAV:   8    -0.908084126569E+03   -0.56948E-05   -0.74205E-05  7410   0.529E-02
   1 F= -.90808413E+03 E0= -.90808413E+03  d E =-.963382E-17

S27, as DFT relaxed it:
P1; a 7.788, b 8.115, c 14.686, α 102.0, β 95.3, γ 109.8
Zr 0.741 0.793 0.753
Zr 0.595 0.508 0.233
Zr 0.780 0.070 0.300
Zr 0.705 0.781 0.509
Zr 0.627 0.019 0.009
Zr 0.244 0.793 0.749
Zr 0.059 0.510 0.255
Zr 0.255 0.056 0.298
Zr 0.187 0.763 0.497
Zr 0.122 0.015 0.009
Po 0.488 0.342 0.032
Po 0.116 0.102 0.815
Po 0.461 0.651 0.872
Po 0.880 0.547 0.597
Po 0.995 0.342 0.043
Po 0.617 0.103 0.818
Po 0.963 0.646 0.869
Po 0.390 0.548 0.604
F 0.670 0.032 0.159
F 0.974 0.950 0.300
F 0.774 0.946 0.639
F 0.743 0.937 0.411
F 0.631 0.772 0.239
F 0.274 0.256 0.397
F 0.886 0.267 0.410
F 0.843 0.921 0.029
F 0.991 0.894 0.516
F 0.233 0.575 0.388
F 0.025 0.241 0.258
F 0.857 0.607 0.199
F 0.146 0.002 0.154
F 0.768 0.351 0.264
F 0.280 0.928 0.630
F 0.254 0.953 0.418
F 0.324 0.512 0.230
F 0.517 0.045 0.321
F 0.970 0.649 0.373
F 0.351 0.932 0.033
F 0.482 0.864 0.503
F 0.204 0.771 0.247
F 0.427 0.259 0.249
F 0.606 0.576 0.384
Zr has 7 or 8 Po/F at 1.89–3.24 Å (uncounted ones from 2.48).

The relaxation of S27 on the coarser k-mesh, printed by the script:
step   energy/eV  volume/Å³  force/(eV/Å)  pressure/GPa  cycles
   1  -907.60697     858.49        1.5038        -0.411      12
   2  -907.55634     875.75        1.4684        -1.129      12
   3  -907.79379    846.737        0.8922         0.112      13
   4  -907.82342    838.015        0.7552         0.374      11
   5  -907.92655    840.857        0.6342         0.087      13
   6  -907.90994    843.547        0.5891        -0.162      12
   7  -907.82714    838.757        0.9317         0.075      11
   8  -907.89512    837.885        0.7129         0.303      13
   9  -907.92304    850.516        0.6783        -0.291      12
  10  -907.93783    839.684        0.5276         0.071      11
  11  -907.89333    841.381        0.6849        -0.254      11
  12  -907.91569    839.096        0.5427         0.152      11
  13  -907.96196    842.594        0.4401        -0.103      12
  14  -907.76351    841.335        1.1433         0.188      11
  15  -907.98261    842.859        0.3799        -0.204      11
  16  -907.91757    835.912        0.6782         0.237      11
  17  -907.97361     840.47        0.4673         0.062      12
  18  -907.96806    840.778        0.3836         0.017      12
  19   -907.9421    835.858        0.4708         0.359      12
  20  -907.91426     842.63        0.4996        -0.093      13
  21  -907.99084    840.155        0.4284         0.018      11
  22  -907.84885    834.905         0.866         0.396      11
  23  -907.96859    839.799         0.502        -0.017      12
  24  -907.97122    843.919         0.398        -0.098      12
  25  -907.97369    839.347        0.3812        -0.026      11
  26  -907.97055    839.262         0.565         0.069      11
  27   -907.9923    841.599        0.4123        -0.104      13
  28  -907.98956    841.571        0.3231         0.013      11
  29  -908.00468    837.535        0.2462         0.104      11
  30  -907.99529    842.604        0.3687        -0.077      11
  31  -908.01271     841.59        0.2153        -0.047      11
  32  -908.01661    841.031        0.1824         0.015      12
  33  -908.02391    840.262        0.0823        -0.032      12
  34  -908.02247     840.58        0.1058         0.041      13
  35   -908.0259    841.046        0.0442        -0.002      13
  36   -908.0259    841.046        0.0447         -0.02       9
  37  -907.89325    824.316        0.6122         0.811      11
  38  -907.99077    836.742        0.3865         0.195      12
  39  -908.00496    836.609        0.3054         0.201      13
  40  -908.01417    838.878        0.2066         0.039      13
  41  -908.01376    838.634        0.2512         0.042      12
  42  -908.01417    838.624        0.2187         0.047      13
  43  -908.01574    838.483        0.1897         0.093      13
  44  -908.02006    837.788        0.1616         0.102      12
  45  -908.02161    838.773         0.146         0.082      13
  46  -908.02099    838.739        0.1863         0.072      13
  47  -908.01954    839.587        0.1611         0.014      13
  48  -908.02278    839.358        0.1297          0.03      13
  49  -908.02258    837.976        0.0962         0.075      12
  50  -908.02362    838.765        0.1382           0.1      13
  51  -908.02517    839.952        0.0618         0.046      13
  52  -908.02571    839.543        0.0632         0.029      12
  53  -908.02279    840.153        0.0931         0.001      13
  54  -908.02594    839.204         0.047         0.074      12
  55  -908.02634    839.867        0.0558         0.049      13
  56  -908.02603    840.497        0.0502         0.002      13
  57  -908.02629    840.463        0.0375         0.027      13

VASP's OSZICAR for S27, on the final 3×3×2 k-mesh:
       N       E                     dE             d eps       ncg     rms          rms(c)
DAV:   1    -0.908869997687E+03   -0.90887E+03   -0.17287E+01  7635   0.172E+01    0.459E+00
DAV:   2    -0.908132047879E+03    0.73795E+00   -0.18880E+00  8994   0.118E+01    0.183E+00
DAV:   3    -0.908124129236E+03    0.79186E-02   -0.48866E-01  9525   0.316E+00    0.981E-01
DAV:   4    -0.908121046938E+03    0.30823E-02   -0.51522E-02  9291   0.125E+00    0.459E-01
DAV:   5    -0.908121720096E+03   -0.67316E-03   -0.14075E-02  9003   0.619E-01    0.141E-01
DAV:   6    -0.908121891852E+03   -0.17176E-03   -0.22475E-03  9759   0.269E-01    0.802E-02
DAV:   7    -0.908121903172E+03   -0.11320E-04   -0.64575E-04  8823   0.117E-01    0.225E-02
DAV:   8    -0.908121901648E+03    0.15241E-05   -0.80373E-05  5349   0.481E-02
   1 F= -.90812190E+03 E0= -.90812190E+03  d E =-.412654E-34

S28, as DFT relaxed it:
P1; a 7.793, b 7.855, c 14.748, α 97.6, β 105.1, γ 90.3
Zr 0.835 0.501 0.761
Zr 0.436 0.402 0.262
Zr 0.975 0.361 0.266
Zr 0.823 0.447 0.515
Zr 0.050 0.319 0.026
Zr 0.833 0.008 0.761
Zr 0.435 0.861 0.261
Zr 0.974 0.903 0.265
Zr 0.821 0.941 0.514
Zr 0.045 0.824 0.022
Po 0.436 0.334 0.063
Po 0.135 0.272 0.832
Po 0.692 0.285 0.879
Po 0.600 0.218 0.609
Po 0.432 0.839 0.060
Po 0.133 0.774 0.827
Po 0.686 0.780 0.874
Po 0.597 0.715 0.601
F 0.885 0.399 0.125
F 0.073 0.150 0.339
F 0.985 0.466 0.645
F 0.954 0.434 0.408
F 0.598 0.391 0.408
F 0.240 0.438 0.341
F 0.960 0.634 0.273
F 0.988 0.075 0.038
F 0.902 0.191 0.499
F 0.876 0.114 0.192
F 0.167 0.291 0.185
F 0.441 0.135 0.276
F 0.882 0.796 0.123
F 0.283 0.620 0.216
F 0.983 0.989 0.644
F 0.951 0.902 0.406
F 0.597 0.946 0.407
F 0.710 0.357 0.261
F 0.239 0.866 0.340
F 0.051 0.576 0.037
F 0.928 0.696 0.518
F 0.708 0.904 0.259
F 0.166 0.931 0.183
F 0.576 0.644 0.311
Zr has 7 or 8 Po/F at 1.99–3.26 Å.

The relaxation of S28 on the coarser k-mesh, printed by the script:
step   energy/eV  volume/Å³  force/(eV/Å)  pressure/GPa  cycles
   1  -907.52806    868.781        1.4221         -0.34      10
   2  -907.42964    851.484        1.3961         0.375      11
   3  -907.71313    864.355        1.0803        -0.211      13
   4  -907.80382    868.163        0.8167        -0.597      13
   5  -907.86674    864.956        0.4839         -0.33      12
   6  -907.81845     859.88         0.969         0.136      11
   7   -907.8032    863.536        0.9822          0.02      12
   8  -907.77898    868.119         1.296        -0.113      12
   9  -907.81246    858.198        0.8041          0.58      12
  10  -907.90772    866.756        0.5586        -0.432      12
  11  -907.82675     863.88        0.8403         0.136      12
  12  -907.84706    858.205        0.6763         0.627      12
  13  -907.92702    865.297        0.4999        -0.112      13
  14  -907.92419    862.717        0.4867         0.165      11
  15  -907.90676    860.903        0.5993          0.18      11
  16  -907.92775    864.511        0.6052        -0.053      13
  17  -907.90345    864.484        0.7523        -0.086      12
  18  -907.94684    860.398        0.4223         0.255      11
  19   -907.9426    864.819        0.4615        -0.037      12
  20  -907.84171    866.159        0.6656        -0.288      12
  21  -907.94535     865.14        0.4533        -0.111      11
  22  -907.95393    865.483        0.3114        -0.138      12
  23  -907.94264    862.661        0.4022         0.036      13
  24  -907.93508    863.637        0.6063        -0.001      12
  25  -907.94848    863.959        0.4098         0.052      11
  26  -907.94354    860.281        0.3896           0.2      11
  27  -907.92878    864.057        0.3628        -0.031      13
  28  -907.97761    864.086        0.2355         0.028      12
  29  -907.98528    862.355        0.1828         0.002      11
  30  -907.98873    863.341        0.1338         0.077      12
  31  -907.99168     864.84        0.1287        -0.087      12
  32  -907.99142    863.538        0.1141         0.023      12
  33  -907.99495    862.852         0.069         0.066      12
  34  -907.99495    862.852        0.0673         0.034       9
  35  -907.85163    845.692        0.5794         0.657      12
  36  -907.88161    865.847        0.7549         0.011      13
  37   -907.9678    863.707        0.3932         0.006      11
  38  -907.96629    864.894        0.3188        -0.126      12
  39  -907.96485    864.935        0.3145        -0.161      12
  40   -907.9591    865.926        0.4205        -0.158      12
  41  -907.98889    864.048        0.1495        -0.021      12
  42  -907.98697    863.661        0.1788          0.07      11
  43  -907.98412     865.47        0.1897        -0.105      13
  44  -907.98825    864.275        0.1601        -0.059      12
  45  -907.96868    865.141        0.3512         -0.07      13
  46  -907.97838    865.151        0.3031        -0.141      12
  47  -907.99027    864.029        0.1608         0.002      12
  48  -907.99239    864.221        0.1185        -0.029      13
  49  -907.99332    863.487         0.087        -0.014      13
  50  -907.99262    864.876        0.1047        -0.083      13
  51  -907.99234    863.621        0.0997         0.007      12
  52  -907.99445    863.934        0.0603        -0.012      13
  53  -907.99511    864.074        0.0619         0.004      13
  54  -907.99476    864.044        0.0744        -0.006      13
  55  -907.99475    864.045        0.0706        -0.001      13
  56   -907.9944    864.036        0.0803        -0.003      13
  57  -907.99584    864.495        0.0457        -0.008      13
  58  -907.99448    863.947        0.0823        -0.022      13
  59  -907.99636    864.069        0.0292         0.001      13
  60  -908.08134    864.069        0.0961         -0.08       9
  61  -907.95938    846.891         0.494         0.567      12
  62  -907.94534    858.269        0.7176         0.209      13
  63  -907.97084     860.41        0.5855         0.078      12
  64  -908.05034    861.666        0.3537        -0.009      11
  65  -908.01146    858.057        0.4224         0.206      11
  66  -908.02032    856.765        0.6662         0.342      12
  67  -908.06443    859.867        0.2307         0.095      13
  68  -908.02559    860.284        0.4541         0.046      11
  69  -908.02617    861.518        0.5392         0.038      12
  70  -908.05047    859.073        0.3828         0.126      12
  71  -908.05005    859.413        0.2954         0.195      13
  72  -908.07097    859.741        0.1853         0.089      13
  73  -908.08029     862.59        0.1661         0.001      12
  74  -908.07631    860.213        0.1647         0.082      14
  75  -908.07705     860.86        0.1452         0.068      12
  76  -908.08051    861.648        0.1267         0.068      13
  77  -907.99636    864.069        0.0297         -0.04       9
  78   -907.8515    846.891        0.5566         0.604      13
  79  -907.98932    862.037        0.1392         0.066      13
  80  -907.98337    863.453        0.2521          0.05      13
  81  -907.99257    862.798        0.1059         0.047      13
  82  -907.99047    862.111         0.168         0.115      12
  83  -907.99094    861.748        0.2109         0.105      12
  84  -907.99086    862.627        0.1166         0.086      13
  85  -907.99376    863.509        0.0766         0.091      11
  86  -907.99202     863.53         0.107          0.02      13
  87  -907.98821    863.995        0.1639         0.016      13
  88  -907.99574     863.43        0.0587         0.028      13
  89  -907.99514      863.4         0.053          0.03      13
  90   -907.9952    863.395        0.0769         0.009      14
  91  -907.99113    863.061        0.1485         0.073      13
  92  -907.99494    863.161         0.068          0.05      13
  93  -907.99595    863.387        0.0447         0.046      13
  94  -907.99569    863.998        0.0663         0.027      13
  95  -907.99616    863.887        0.0408        -0.008      14
  96  -907.99573    863.525        0.0652         0.022      15
  97  -907.99593    863.444        0.0313         0.031      14

VASP's OSZICAR for S28, on the final 3×3×2 k-mesh:
       N       E                     dE             d eps       ncg     rms          rms(c)
DAV:   1    -0.908585808491E+03   -0.90859E+03   -0.16151E+01  7800   0.166E+01    0.396E+00
DAV:   2    -0.908099615773E+03    0.48619E+00   -0.14080E+00  9315   0.961E+00    0.179E+00
DAV:   3    -0.908082659953E+03    0.16956E-01   -0.33120E-01  9840   0.286E+00    0.884E-01
DAV:   4    -0.908080512903E+03    0.21470E-02   -0.41744E-02  9840   0.966E-01    0.373E-01
DAV:   5    -0.908081700864E+03   -0.11880E-02   -0.73633E-03  9150   0.465E-01    0.135E-01
DAV:   6    -0.908081870578E+03   -0.16971E-03   -0.10035E-03  9945   0.187E-01    0.592E-02
DAV:   7    -0.908081885317E+03   -0.14739E-04   -0.34676E-04  8370   0.760E-02    0.139E-02
DAV:   8    -0.908081880869E+03    0.44485E-05   -0.24707E-05  5220   0.320E-02
   1 F= -.90808188E+03 E0= -.90808188E+03  d E =-.141497E-17

S29, as DFT relaxed it:
P1; a 7.786, b 8.567, c 14.552, α 73.0, β 83.1, γ 63.8
Zr 0.047 0.162 0.771
Zr 0.970 0.552 0.254
Zr 0.222 0.007 0.273
Zr 0.090 0.180 0.521
Zr 0.344 0.926 0.045
Zr 0.540 0.163 0.771
Zr 0.470 0.572 0.250
Zr 0.752 0.021 0.271
Zr 0.592 0.184 0.519
Zr 0.849 0.935 0.025
Po 0.777 0.570 0.072
Po 0.931 0.852 0.835
Po 0.195 0.306 0.890
Po 0.713 0.406 0.610
Po 0.264 0.580 0.068
Po 0.428 0.852 0.846
Po 0.695 0.313 0.884
Po 0.211 0.407 0.614
F 0.252 0.120 0.129
F 0.934 0.150 0.218
F 0.154 0.014 0.653
F 0.174 0.044 0.412
F 0.017 0.401 0.408
F 0.019 0.890 0.341
F 0.386 0.741 0.347
F 0.044 0.028 0.038
F 0.892 0.076 0.520
F 0.134 0.288 0.258
F 0.214 0.837 0.193
F 0.748 0.477 0.302
F 0.686 0.117 0.128
F 0.514 0.817 0.190
F 0.631 0.016 0.652
F 0.688 0.050 0.411
F 0.504 0.401 0.406
F 0.473 0.034 0.289
F 0.795 0.747 0.331
F 0.561 0.009 0.021
F 0.387 0.094 0.508
F 0.577 0.300 0.253
F 0.910 0.825 0.181
F 0.217 0.542 0.300
Zr has 7 to 9 Po/F at 2.00–3.31 Å (uncounted ones from 2.55).

The relaxation of S29 on the coarser k-mesh, printed by the script:
step   energy/eV  volume/Å³  force/(eV/Å)  pressure/GPa  cycles
   1  -907.52444    847.446        1.2854        -0.365      10
   2  -907.45396    830.608        1.1273         0.313      13
   3  -907.62656    847.028        0.9981        -0.278      13
   4  -907.71228    841.886        0.8052         -0.13      11
   5  -907.75605    837.984        0.6803        -0.113      12
   6  -907.76315    834.776        0.7236        -0.022      12
   7  -907.79654    838.119        0.5528        -0.223      12
   8  -907.71241    837.783         0.975         0.068      12
   9  -907.75509    834.797        0.6219         0.302      12
  10  -907.81193    839.799        0.5909        -0.113      12
  11  -907.67435     838.33         1.087         -0.03      11
  12  -907.90193    834.292        0.5268         0.044      12
  13  -907.77377    833.905        0.9399         0.076      11
  14  -907.85016     839.29         0.549        -0.122      11
  15  -907.94294    829.757        0.3223         0.251      11
  16  -907.88604    838.691        0.5721         -0.27      11
  17  -907.93326    831.149        0.6285         0.197      13
  18  -907.92475    842.344        0.4551        -0.523      13
  19   -907.9512    831.682        0.4562         0.075      13
  20  -907.90655    833.067        0.8027         0.089      11
  21  -907.95068    835.605        0.4064        -0.196      13
  22  -907.93718    833.478         0.583         0.034      12
  23  -907.95547    831.882         0.554         0.089      11
  24  -907.97323    831.317        0.2539         0.104      12
  25  -907.95224    831.876        0.5209         0.084      13
  26  -907.99104    833.841        0.2758        -0.085      12
  27  -907.99383    833.007        0.1571         -0.04      11
  28  -908.00554    832.941        0.1666        -0.009      12
  29  -908.00579    831.168        0.1231         0.114      12
  30  -908.01275    833.485        0.0983         -0.08      12
  31  -908.01393    832.477        0.0812         0.078      11
  32  -908.01697    832.932        0.0373        -0.027      13

VASP's OSZICAR for S29, on the final 4×3×2 k-mesh:
       N       E                     dE             d eps       ncg     rms          rms(c)
DAV:   1    -0.908864364525E+03   -0.90886E+03   -0.17653E+01 10688   0.166E+01    0.458E+00
DAV:   2    -0.908144534211E+03    0.71983E+00   -0.18774E+00 12288   0.111E+01    0.184E+00
DAV:   3    -0.908136597769E+03    0.79364E-02   -0.48421E-01 13344   0.313E+00    0.971E-01
DAV:   4    -0.908133942858E+03    0.26549E-02   -0.51208E-02 13064   0.125E+00    0.446E-01
DAV:   5    -0.908134657031E+03   -0.71417E-03   -0.14052E-02 13128   0.634E-01    0.137E-01
DAV:   6    -0.908134875575E+03   -0.21854E-03   -0.23509E-03 13248   0.260E-01    0.780E-02
DAV:   7    -0.908134916084E+03   -0.40509E-04   -0.71211E-04 11536   0.122E-01    0.205E-02
DAV:   8    -0.908134921120E+03   -0.50358E-05   -0.83772E-05  7456   0.476E-02
   1 F= -.90813492E+03 E0= -.90813492E+03  d E =-.265011E-59

S30, as DFT relaxed it:
P1; a 7.750, b 8.588, c 14.722, α 102.5, β 94.1, γ 115.9
Zr 0.767 0.838 0.768
Zr 0.508 0.428 0.244
Zr 0.774 0.971 0.274
Zr 0.718 0.793 0.517
Zr 0.685 0.087 0.038
Zr 0.278 0.841 0.769
Zr 0.989 0.417 0.263
Zr 0.235 0.961 0.280
Zr 0.218 0.799 0.523
Zr 0.184 0.099 0.010
Po 0.587 0.431 0.047
Po 0.179 0.154 0.819
Po 0.476 0.706 0.892
Po 0.879 0.584 0.615
Po 0.079 0.420 0.064
Po 0.683 0.149 0.840
Po 0.977 0.707 0.887
Po 0.378 0.582 0.619
F 0.628 0.911 0.139
F 0.923 0.831 0.222
F 0.018 0.903 0.522
F 0.503 0.874 0.499
F 0.589 0.577 0.404
F 0.090 0.097 0.343
F 0.850 0.238 0.347
F 0.901 0.996 0.036
F 0.780 0.926 0.409
F 0.576 0.690 0.251
F 0.954 0.156 0.205
F 0.804 0.533 0.297
F 0.225 0.872 0.149
F 0.691 0.240 0.186
F 0.342 0.978 0.649
F 0.260 0.940 0.420
F 0.104 0.573 0.412
F 0.507 0.958 0.300
F 0.456 0.231 0.318
F 0.392 0.011 0.032
F 0.799 0.969 0.646
F 0.148 0.689 0.269
F 0.275 0.184 0.165
F 0.267 0.443 0.293
Zr has 7 or 8 Po/F at 1.90–3.33 Å (uncounted ones from 2.62).

The relaxation of S30 on the coarser k-mesh, printed by the script:
step   energy/eV  volume/Å³  force/(eV/Å)  pressure/GPa  cycles
   1  -907.51037    849.136        1.3313        -0.324      11
   2   -907.5375    832.253        1.0648         0.284      13
   3   -907.6587    841.186        0.7703        -0.125      13
   4  -907.77009    839.404        0.6722         -0.14      11
   5    -907.693    840.555        0.8148        -0.167      12
   6  -907.69961    840.774        0.9883        -0.092      12
   7  -907.66926    843.891        0.9379         0.016      12
   8  -907.78588    847.874         0.922        -0.226      12
   9  -907.78356    841.058        0.7269         0.183      12
  10  -907.70661    842.454        1.2297         0.169      13
  11  -907.81653    842.947        0.3906        -0.047      12
  12  -907.77089    844.165        0.6879         0.029      13
  13  -907.79952    841.724        0.4918        -0.008      12
  14  -907.70336    850.259        0.8339        -0.331      12
  15  -907.84415    842.604        0.5285         0.063      12
  16  -907.72456    841.482        0.8229         0.396      12
  17  -907.83438    845.136        0.3635        -0.234      12
  18   -907.8353    845.239        0.3894        -0.059      12
  19  -907.85057     843.47        0.4153         0.113      13
  20  -907.85355    845.652        0.3679        -0.123      13
  21  -907.85765    843.827        0.2912        -0.024      12
  22  -907.87691    844.665        0.2933         0.034      12
  23  -907.87072    842.175        0.2711         0.166      11
  24   -907.8792    847.459        0.2069        -0.208      13
  25  -907.88669    842.905        0.2215         0.063      11
  26  -907.89496    843.311        0.0886         0.092      12
  27  -907.89517    846.253        0.1606        -0.049      12
  28    -907.898    845.315        0.0564        -0.019      13
  29  -907.89933    844.495        0.0594         0.052      13
  30  -907.90046    846.273        0.0572        -0.045      14
  31  -907.90075    845.592        0.0485         0.023      13
  32  -907.90209    845.881        0.0273        -0.011      14
  33   -908.0097    845.881        0.0825        -0.065      10
  34  -907.92863    829.063        0.3696         0.595      13
  35  -907.95085    842.746        0.4307         0.155      12
  36  -907.99857    845.161        0.2234          0.01      12
  37  -907.93653    838.815        0.6127         0.263      11
  38  -907.96282    842.929        0.3883         0.091      12
  39  -907.98193    845.684        0.3588        -0.005      12
  40   -907.9912    841.452         0.283         0.122      12
  41  -907.95806    844.572        0.5321         0.149      13
  42  -907.99605    843.826        0.2211          0.07      13
  43  -907.99951     844.19        0.1718          0.02      13
  44  -907.99974    842.958        0.2128         0.113      11
  45   -907.9931     845.31        0.2934        -0.027      13
  46  -907.98164     845.15        0.3448         0.102      12
  47  -908.00207    841.768        0.2277         0.128      11
  48  -908.00345    845.064        0.1657        -0.005      12
  49  -908.00905    845.269        0.1437         0.031      12
  50  -908.00701    843.009        0.2063         0.073      12
  51  -908.00404    845.319         0.197         0.003      12
  52  -908.00574    843.685        0.1641         0.068      12
  53  -908.00633    844.994        0.1677         0.021      12
  54  -908.01135    843.832         0.111         0.062      13
  55  -908.00551    845.104        0.1153         0.019      12
  56  -908.01355    845.631        0.0538        -0.016      12
  57  -908.01205     845.55        0.0872        -0.014      13
  58  -908.01418    845.001        0.0317         0.013      13

VASP's OSZICAR for S30, on the final 4×3×2 k-mesh:
       N       E                     dE             d eps       ncg     rms          rms(c)
DAV:   1    -0.908722126475E+03   -0.90872E+03   -0.17464E+01 10780   0.169E+01    0.450E+00
DAV:   2    -0.908026492293E+03    0.69563E+00   -0.18790E+00 12500   0.115E+01    0.185E+00
DAV:   3    -0.908016244742E+03    0.10248E-01   -0.45397E-01 13330   0.340E+00    0.977E-01
DAV:   4    -0.908012911183E+03    0.33336E-02   -0.52991E-02 12960   0.122E+00    0.469E-01
DAV:   5    -0.908013905566E+03   -0.99438E-03   -0.15246E-02 12870   0.668E-01    0.152E-01
DAV:   6    -0.908014128508E+03   -0.22294E-03   -0.24141E-03 13650   0.254E-01    0.783E-02
DAV:   7    -0.908014175159E+03   -0.46651E-04   -0.68604E-04 12940   0.103E-01    0.239E-02
DAV:   8    -0.908014174439E+03    0.71997E-06   -0.78790E-05  7810   0.559E-02
   1 F= -.90801417E+03 E0= -.90801417E+03  d E =-.286280E-22

ZrF4, as DFT relaxed it:
P21/c; a 5.561, b 5.583, c 7.955, α 90.0, β 106.5, γ 90.0
Zr 4e 0.788 0.330 0.330
F 4e 0.142 0.340 0.524
F 4e 0.002 0.537 0.207
F 4e 0.478 0.537 0.231
F 4e 0.682 0.247 0.548
Zr has 8 F at 2.04–2.19 Å.

The relaxation of ZrF4 on the coarser k-mesh, printed by the script:
step   energy/eV  volume/Å³  force/(eV/Å)  pressure/GPa  cycles
   1  -224.06791    240.546        0.0409        -1.168       9
   2  -224.08629    237.153        0.0166        -0.091      11
   3   -224.0866    236.812        0.0062         0.077      12

VASP's OSZICAR for ZrF4, on the final 5×4×3 k-mesh:
       N       E                     dE             d eps       ncg     rms          rms(c)
DAV:   1    -0.224345801079E+03   -0.22435E+03   -0.55405E+00  6734   0.156E+01    0.277E+00
DAV:   2    -0.224106007740E+03    0.23979E+00   -0.54224E-01  7688   0.696E+00    0.109E+00
DAV:   3    -0.224087884233E+03    0.18124E-01   -0.11687E-01  7496   0.152E+00    0.551E-01
DAV:   4    -0.224087414006E+03    0.47023E-03   -0.27679E-02  7832   0.141E+00    0.196E-01
DAV:   5    -0.224086877237E+03    0.53677E-03   -0.60040E-03  7680   0.649E-01    0.129E-01
DAV:   6    -0.224086622456E+03    0.25478E-03   -0.94307E-04  7688   0.282E-01    0.353E-02
DAV:   7    -0.224086599612E+03    0.22844E-04   -0.88179E-05  7752   0.679E-02    0.630E-03
DAV:   8    -0.224086597012E+03    0.26003E-05   -0.60602E-06  3248   0.154E-02
   1 F= -.22408660E+03 E0= -.22408660E+03  d E =-.105419E-27

Further known sources of error: an incomplete relaxation.
